# Searches of neighbouring compositions: CuBPbBr7

DFT here is VASP in r²SCAN+rVV10. “The potential” is a learned interatomic potential.

CuPb2Br6, as DFT relaxed it:
P21/c; a 6.625, b 8.105, c 11.562, α 90.0, β 123.9, γ 90.0
Cu 2a 0.000 0.000 0.000
Pb 4e 0.266 0.894 0.729
Br 4e 0.225 0.174 0.551
Br 4e 0.133 0.977 0.243
Br 4e 0.366 0.655 0.552
Cu has 4 Br at 2.43–2.49 Å; Pb has 8 Br at 2.97–3.44 Å.

The relaxation of CuPb2Br6 on the coarser k-mesh, printed by the script:
step   energy/eV  volume/Å³  force/(eV/Å)  pressure/GPa  cycles
   1   -415.1529     504.87        0.1448         1.036      20
   2  -415.16903    515.033        0.1413         0.513      16
   3  -415.19893    514.985        0.0168         0.058      13
   4  -415.19962    515.534        0.0075        -0.007      13

VASP's OSZICAR for CuPb2Br6, on the final 4×3×3 k-mesh:
       N       E                     dE             d eps       ncg     rms          rms(c)
DAV:   1     0.234646969233E+04    0.23465E+04   -0.81928E+04  7400   0.207E+03
DAV:   2     0.202671328886E+03   -0.21438E+04   -0.20168E+04  7224   0.657E+02
DAV:   3    -0.359660115970E+03   -0.56233E+03   -0.52925E+03  9152   0.371E+02
DAV:   4    -0.451721446632E+03   -0.92061E+02   -0.89109E+02 10336   0.173E+02
DAV:   5    -0.457139300587E+03   -0.54179E+01   -0.53398E+01 10416   0.511E+01
DAV:   6    -0.457319497553E+03   -0.18020E+00   -0.17946E+00  9912   0.819E+00    0.163E+01
DAV:   7    -0.415562950261E+03    0.41757E+02   -0.40682E+01  8672   0.676E+01    0.208E+01
DAV:   8    -0.415682109007E+03   -0.11916E+00   -0.58087E+00  9808   0.167E+01    0.141E+01
DAV:   9    -0.415223802207E+03    0.45831E+00   -0.11237E+00  9448   0.148E+01    0.602E+00
DAV:  10    -0.415164836797E+03    0.58965E-01   -0.16219E+00  9872   0.578E+00    0.276E+00
DAV:  11    -0.415166287658E+03   -0.14509E-02   -0.19934E-01  9048   0.570E+00    0.155E+00
DAV:  12    -0.415190037341E+03   -0.23750E-01   -0.12303E-01  8968   0.212E+00    0.643E-01
DAV:  13    -0.415188560294E+03    0.14770E-02   -0.16544E-02  9800   0.179E+00    0.340E-01
DAV:  14    -0.415192676024E+03   -0.41157E-02   -0.70999E-03  8736   0.732E-01    0.185E-01
DAV:  15    -0.415193458465E+03   -0.78244E-03   -0.26252E-03  9824   0.315E-01    0.650E-02
DAV:  16    -0.415193643517E+03   -0.18505E-03   -0.45097E-04  8888   0.112E-01    0.409E-02
DAV:  17    -0.415193715166E+03   -0.71649E-04   -0.17261E-04  8208   0.116E-01    0.418E-02
DAV:  18    -0.415193732544E+03   -0.17378E-04   -0.32633E-05  6304   0.439E-02    0.107E-02
DAV:  19    -0.415193734716E+03   -0.21713E-05   -0.67734E-06  4112   0.309E-02
   1 F= -.41519373E+03 E0= -.41519373E+03  d E =-.320736E-16  mag=     2.0000

BPbBr5, as DFT relaxed it:
Cc; a 9.552, b 16.587, c 5.864, α 90.0, β 118.8, γ 90.0
B 4a 0.506 0.851 0.283
Pb 4a 0.501 0.615 0.267
Br 4a 0.141 0.717 0.676
Br 4a 0.359 0.921 0.979
Br 4a 0.010 0.931 0.269
Br 4a 0.877 0.720 0.894
Br 4a 0.649 0.923 0.586
B has 4 Br at 2.02–2.03 Å; Pb has 7 Br at 3.01–3.25 Å.

The relaxation of BPbBr5 on the coarser k-mesh, printed by the script:
step   energy/eV  volume/Å³  force/(eV/Å)  pressure/GPa  cycles
   1  -267.09472    397.787        0.2226         1.033       9
   2  -267.10782    405.795        0.2179         0.628      10
   3  -267.12678    407.005        0.0154         0.043       9

VASP's OSZICAR for BPbBr5, on the final 4×3×3 k-mesh:
       N       E                     dE             d eps       ncg     rms          rms(c)
DAV:   1    -0.267154921966E+03   -0.26715E+03   -0.18959E+00  3004   0.101E+01    0.940E-01
DAV:   2    -0.267130523646E+03    0.24398E-01   -0.16246E-01  4336   0.329E+00    0.481E-01
DAV:   3    -0.267126862869E+03    0.36608E-02   -0.40531E-02  3824   0.966E-01    0.167E-01
DAV:   4    -0.267127360866E+03   -0.49800E-03   -0.58516E-03  3968   0.407E-01    0.106E-01
DAV:   5    -0.267127537874E+03   -0.17701E-03   -0.72875E-04  3716   0.180E-01    0.267E-02
DAV:   6    -0.267127534369E+03    0.35052E-05   -0.77810E-05  4088   0.517E-02    0.124E-02
DAV:   7    -0.267127531127E+03    0.32415E-05   -0.19714E-05  3232   0.209E-02
   1 F= -.26712753E+03 E0= -.26712753E+03  d E =-.116184E-17

CuBBr5, as DFT relaxed it:
P1; a 4.015, b 6.275, c 16.235, α 93.4, β 95.7, γ 97.2
Cu 0.032 0.964 0.180
Cu 0.527 0.464 0.180
B 0.861 0.044 0.535
B 0.702 0.386 0.826
Br 0.570 0.846 0.458
Br 0.076 0.253 0.088
Br 0.571 0.101 0.854
Br 0.994 0.667 0.269
Br 0.994 0.583 0.903
Br 0.991 0.329 0.506
Br 0.484 0.175 0.272
Br 0.015 0.953 0.640
Br 0.549 0.477 0.721
Br 0.566 0.760 0.091
Cu has 4 Br at 2.42–2.43 Å; B has 3 Br at 1.89–1.91 Å.

The relaxation of CuBBr5 on the coarser k-mesh, printed by the script:
step   energy/eV  volume/Å³  force/(eV/Å)  pressure/GPa  cycles
   1  -173.18991    399.696        0.1257         0.438      23
   2  -173.18951    407.732        0.1235         0.237      15
   3  -173.19673    402.848        0.0111         0.001      14

VASP's OSZICAR for CuBBr5, on the final 6×4×2 k-mesh:
       N       E                     dE             d eps       ncg     rms          rms(c)
DAV:   1     0.681176715292E+03    0.68118E+03   -0.43935E+04  7616   0.142E+03
DAV:   2    -0.954696520472E+02   -0.77665E+03   -0.71942E+03 10556   0.322E+02
DAV:   3    -0.192284980668E+03   -0.96815E+02   -0.94045E+02  9992   0.134E+02
DAV:   4    -0.198178633293E+03   -0.58937E+01   -0.58551E+01 12200   0.393E+01
DAV:   5    -0.198278390695E+03   -0.99757E-01   -0.99416E-01  9880   0.538E+00
DAV:   6    -0.198284952026E+03   -0.65613E-02   -0.65569E-02 12832   0.112E+00    0.159E+01
DAV:   7    -0.173293449437E+03    0.24992E+02   -0.33468E+01 10984   0.463E+01    0.178E+01
DAV:   8    -0.173334325200E+03   -0.40876E-01   -0.14704E+00  9508   0.768E+00    0.141E+01
DAV:   9    -0.173199684583E+03    0.13464E+00   -0.91250E-01  9640   0.113E+01    0.495E+00
DAV:  10    -0.173174541884E+03    0.25143E-01   -0.24575E-01 11596   0.410E+00    0.179E+00
DAV:  11    -0.173197931411E+03   -0.23390E-01   -0.89715E-02 13148   0.320E+00    0.706E-01
DAV:  12    -0.173195210101E+03    0.27213E-02   -0.21988E-02 11100   0.224E+00    0.465E-01
DAV:  13    -0.173198199890E+03   -0.29898E-02   -0.87914E-03 11700   0.569E-01    0.329E-01
DAV:  14    -0.173198759087E+03   -0.55920E-03   -0.18677E-03  9708   0.603E-01    0.984E-02
DAV:  15    -0.173199035473E+03   -0.27639E-03   -0.59860E-04 11392   0.162E-01    0.401E-02
DAV:  16    -0.173199015113E+03    0.20360E-04   -0.82524E-05  9852   0.428E-02    0.301E-02
DAV:  17    -0.173198990880E+03    0.24233E-04   -0.17835E-04  9708   0.896E-02    0.166E-02
DAV:  18    -0.173198988113E+03    0.27669E-05   -0.52262E-05  9860   0.344E-02    0.116E-02
DAV:  19    -0.173198977425E+03    0.10688E-04   -0.64387E-06  7084   0.393E-02    0.106E-02
DAV:  20    -0.173198964976E+03    0.12449E-04   -0.16569E-05  9448   0.438E-02    0.460E-03
DAV:  21    -0.173198964059E+03    0.91700E-06   -0.16670E-05  9472   0.224E-02
   1 F= -.17319896E+03 E0= -.17319896E+03  d E =-.369186E-13  mag=     2.0000

The lowest states of the two searches for CuPbBr4, in the potential:
group  atoms  Å³/atom  meV/atom
P21/c     24    28.62       0.0
P-1       12    28.63       2.7
P-1       24    27.35       4.8
P21/c     24    28.63       5.7
P-1       12    27.22       6.8
P-1       24    27.30       6.9
P-1       12    28.67       7.4
P21/c     24    28.62      13.4
P21/c     24    28.68      13.5
P-1       24    28.69      13.7
P-1       24    29.09      14.0
P-1       24    28.55      14.1

The lowest of them:
P21/c; a 9.411, b 4.192, c 17.679, α 90.0, β 100.0, γ 90.0
Cu 4e 0.429 0.810 0.574
Pb 4e 0.785 0.657 0.259
Br 4e 0.517 0.412 0.670
Br 4e 0.196 0.839 0.613
Br 4e 0.656 0.814 0.529
Br 4e 0.090 0.658 0.333
Cu has 4 Br at 2.41–2.43 Å; Pb has 7 Br at 2.93–3.31 Å.

The lowest states of the two searches for CuPb2Br6, in the potential:
group  atoms  Å³/atom  meV/atom
P21/c     18    28.05       0.0
P21/c     18    28.05       0.0
P21/c     18    28.24       2.0
P21/c     18    28.24       2.0
C2/c      18    27.91       3.4
P-1       18    27.64       6.8
P-1       18    27.65       6.8
P-1        9    27.66       7.2
P-1        9    27.67       7.2
P21/c     18    27.74       7.5
P21/c     18    27.71       7.5
P21/c     18    29.17      10.2

The lowest of them:
P21/c; a 6.570, b 8.075, c 11.465, α 90.0, β 123.9, γ 90.0
Cu 2a 0.000 0.500 0.500
Pb 4e 0.261 0.398 0.227
Br 4e 0.225 0.673 0.051
Br 4e 0.133 0.475 0.744
Br 4e 0.367 0.155 0.053
Cu has 4 Br at 2.43–2.47 Å; Pb has 8 Br at 2.92–3.43 Å.

The lowest states of the two searches for Cu2PbBr6, in the potential:
group  atoms  Å³/atom  meV/atom
P-1       18    27.53       0.0
P-1       18    27.98       1.7
P-1       18    27.35       3.4
P-1       36    27.36       3.5
P-1       36    27.42       3.6
P-1       18    27.45       4.2
P-1       18    28.60       7.1
P-1       18    28.61       7.6
P-1       18    27.79      10.8
P-1       18    27.77      13.0
P-1       18    27.54      14.2
P-1       18    27.37      14.5

The lowest of them:
P-1; a 4.083, b 8.507, c 14.636, α 102.5, β 92.9, γ 90.6
Cu 2i 0.610 0.464 0.239
Cu 2i 0.788 0.844 0.924
Pb 2i 0.239 0.766 0.433
Br 2i 0.186 0.866 0.053
Br 2i 0.693 0.752 0.267
Br 2i 0.229 0.105 0.419
Br 2i 0.621 0.174 0.203
Br 2i 0.226 0.447 0.107
Br 2i 0.751 0.468 0.399
Cu has 4 Br at 2.38–2.42 Å; Pb has 8 Br at 2.94–3.47 Å.

The lowest states of the two searches for BPbBr5, in the potential:
group    atoms  Å³/atom  meV/atom
Cc          14    28.41       0.0
P21/c       28    28.75       5.9
P212121     28    28.29      11.6
P1          28    28.30      14.0
Pna21       28    30.06      14.9
P21         28    30.07      14.9
P-1         28    29.74      15.5
P-1         14    28.41      16.2
P-1         28    28.32      16.8
P212121     28    28.01      16.9
P1          28    28.01      17.0
P21         28    28.26      17.2

The lowest of them:
Cc; a 9.462, b 16.507, c 5.808, α 90.0, β 118.7, γ 90.0
B 4a 0.494 0.851 0.717
Pb 4a 0.500 0.615 0.734
Br 4a 0.857 0.716 0.324
Br 4a 0.642 0.921 0.022
Br 4a 0.990 0.933 0.733
Br 4a 0.123 0.720 0.104
Br 4a 0.351 0.923 0.412
B has 4 Br at 2.00–2.02 Å; Pb has 7 Br at 2.97–3.25 Å.

The lowest states of the two searches for B2PbBr8, in the potential:
group  atoms  Å³/atom  meV/atom
P-1       22    30.30       0.0
P-1       44    30.69       0.1
P-1       22    30.66       0.1
P1        22    30.26       0.3
P-1       22    30.44       0.3
P-1       22    30.70       0.8
P1        44    30.68       1.0
P1        22    30.69       1.0
P1        22    31.54       3.1
P1        22    31.33       3.7
P1        22    31.60       3.9
P1        22    28.96       4.1

The lowest of them:
P1; a 6.423, b 9.093, c 12.776, α 104.0, β 102.1, γ 105.6
B 0.067 0.741 0.579
B 0.905 0.258 0.420
B 0.407 0.701 0.172
B 0.567 0.299 0.827
Pb 0.906 0.772 0.028
Pb 0.068 0.228 0.971
Br 0.145 0.936 0.901
Br 0.829 0.064 0.098
Br 0.216 0.630 0.660
Br 0.757 0.369 0.340
Br 0.641 0.363 0.998
Br 0.333 0.637 0.001
Br 0.225 0.524 0.217
Br 0.750 0.476 0.783
Br 0.773 0.738 0.582
Br 0.199 0.259 0.417
Br 0.216 0.854 0.494
Br 0.756 0.146 0.506
Br 0.652 0.097 0.777
Br 0.322 0.902 0.223
Br 0.735 0.751 0.246
Br 0.239 0.249 0.753
B has 3 or 4 Br at 1.89–2.05 Å; Pb has 6 Br at 2.80–3.35 Å.

The lowest states of the two searches for CuBBr5, in the potential:
group  atoms  Å³/atom  meV/atom
P1        14    28.55       0.0
P-1       14    28.57       0.1
P1        14    28.59       0.1
P1        14    28.63       0.3
P1        14    28.58       0.3
P1        14    28.66       0.4
P-1       14    27.91       0.5
P-1       14    28.51       0.5
P-1       14    28.64       0.5
P-1       14    28.52       0.5
P1        14    27.73       0.5
P-1       14    27.69       0.5

The lowest of them:
P1; a 4.003, b 6.254, c 16.232, α 93.3, β 95.7, γ 97.7
Cu 0.033 0.964 0.180
Cu 0.528 0.462 0.180
B 0.862 0.043 0.535
B 0.700 0.388 0.826
Br 0.574 0.844 0.457
Br 0.072 0.253 0.088
Br 0.572 0.101 0.854
Br 0.995 0.667 0.270
Br 0.989 0.587 0.903
Br 0.992 0.330 0.507
Br 0.489 0.173 0.272
Br 0.015 0.953 0.639
Br 0.546 0.478 0.721
Br 0.566 0.759 0.091
Cu has 4 Br at 2.41–2.42 Å; B has 3 Br at 1.89–1.90 Å.

The lowest states of the two searches for CuB2Br8, in the potential:
group  atoms  Å³/atom  meV/atom
P-1       22    29.84       0.0
P-1       22    29.88       0.0
P1        22    29.88       0.4
P1        22    30.01       0.4
P1        22    30.01       0.4
P-1       22    29.95       0.7
P-1       44    29.98       0.7
P1        22    30.11       1.6
P1        44    30.48       1.7
P1        22    30.35       1.8
P1        22    30.04       1.8
P-1       22    30.17       1.9

The lowest of them:
P1; a 6.896, b 7.384, c 13.587, α 77.6, β 76.4, γ 88.7
Cu 0.489 0.728 0.104
Cu 0.986 0.723 0.102
B 0.622 0.073 0.302
B 0.351 0.916 0.720
B 0.853 0.378 0.904
B 0.126 0.538 0.486
Br 0.080 0.416 0.955
Br 0.890 0.344 0.768
Br 0.280 0.899 0.000
Br 0.534 0.722 0.733
Br 0.943 0.732 0.473
Br 0.689 0.577 0.218
Br 0.390 0.591 0.492
Br 0.195 0.553 0.207
Br 0.396 0.035 0.252
Br 0.087 0.862 0.715
Br 0.786 0.875 0.988
Br 0.042 0.291 0.496
Br 0.884 0.079 0.216
Br 0.592 0.372 0.990
Br 0.586 0.109 0.439
Br 0.433 0.163 0.711
Cu has 4 Br at 2.39–2.40 Å; B has 3 Br at 1.89–1.90 Å.

The lowest of them:
I-4; a 5.572, b 5.572, c 9.627, α 90.0, β 90.0, γ 90.0
Cu 2b 0.500 0.500 0.000
B 2c 0.000 0.500 0.250
Br 8g 0.802 0.275 0.132
Cu has 4 Br at 2.45 Å; B has 4 Br at 2.02 Å.

The lowest states of the two searches for CuPbBr3, in the potential:
group  atoms  Å³/atom  meV/atom
Pnma      20    26.55       0.0
Pnma      20    26.54       0.0
Pna21     20    27.08       1.3
Pna21     20    27.08       1.3
Cm        10    27.36       2.5
P-1       20    26.60       3.0
P21/c     20    27.07       3.2
P21       20    26.58       3.5
Pmn21     20    26.40       4.0
Pm        20    26.57       4.1
P1        20    27.73       4.6
P-1       20    27.37       4.6

The lowest of them:
Pnma; a 12.502, b 4.067, c 10.441, α 90.0, β 90.0, γ 90.0
Cu 4c 0.468 0.750 0.754
Pb 4c 0.786 0.750 0.047
Br 4c 0.837 0.250 0.254
Br 4c 0.082 0.750 0.126
Br 4c 0.614 0.250 0.038
Cu has 4 Br at 2.40–2.51 Å; Pb has 7 Br at 2.96–3.43 Å.

The lowest states of the two searches for CuBPbBr6, in the potential:
group  atoms  Å³/atom  meV/atom
P1        18    29.07       0.0
P1        18    29.05       0.0
P1        18    29.04       1.4
P1        18    29.04       1.4
P1        18    29.41       3.0
P1        18    27.71       4.9
P1        18    29.77       6.0
P1        18    27.57       6.4
P1        18    27.58       6.5
P-1       18    27.70       6.5
P-1       18    27.69       6.5
P1        18    27.56       7.4

The lowest of them:
P1; a 4.091, b 10.622, c 12.077, α 91.8, β 94.1, γ 90.1
Cu 0.568 0.913 0.571
Cu 0.035 0.853 0.422
B 0.040 0.018 0.052
B 0.561 0.513 0.942
Pb 0.558 0.572 0.504
Pb 0.058 0.193 0.494
Br 0.616 0.649 0.846
Br 0.049 0.165 0.145
Br 0.664 0.347 0.897
Br 0.899 0.862 0.104
Br 0.591 0.123 0.660
Br 0.524 0.970 0.369
Br 0.085 0.422 0.629
Br 0.531 0.345 0.366
Br 0.402 0.546 0.084
Br 0.175 0.027 0.905
Br 0.079 0.798 0.627
Br 0.022 0.642 0.337
Cu has 4 Br at 2.44–2.55 Å; B has 3 Br at 1.89–1.90 Å; Pb has 6 Br at 2.88–3.44 Å (uncounted ones from 3.46).

The lowest states of the two searches for Cu2B2Pb2Br13, in the potential:
group  atoms  Å³/atom  meV/atom
P1        19    28.82       0.0
P1        19    29.05       1.9
P1        38    28.79       3.5
P-1       38    29.28       3.6
P1        38    30.04       3.8
P-1       19    29.42       4.2
P1        19    30.18       4.2
P-1       38    29.40       4.4
P1        38    29.44       5.1
P-1       19    29.41       5.3
P-1       38    29.39       5.4
P1        19    29.32       5.9

The lowest of them:
P1; a 4.002, b 9.392, c 15.338, α 102.2, β 96.4, γ 100.3
Cu 0.358 0.537 0.160
Cu 0.832 0.140 0.072
B 0.858 0.745 0.581
B 0.256 0.191 0.398
Pb 0.146 0.820 0.947
Pb 0.375 0.336 0.862
Br 0.084 0.904 0.681
Br 0.407 0.278 0.124
Br 0.726 0.895 0.100
Br 0.802 0.282 0.726
Br 0.044 0.533 0.011
Br 0.617 0.786 0.479
Br 0.921 0.630 0.244
Br 0.875 0.548 0.586
Br 0.207 0.172 0.516
Br 0.744 0.072 0.903
Br 0.376 0.035 0.315
Br 0.185 0.366 0.363
Br 0.510 0.636 0.823
Cu has 4 Br at 2.38–2.50 Å; B has 3 Br at 1.88–1.90 Å; Pb has 6 or 7 Br at 2.81–3.30 Å.

The lowest states of the two searches for Cu3B3PbBr17, in the potential:
group  atoms  Å³/atom  meV/atom
P1        48    28.74       0.0
P1        48    28.88       0.6
P1        48    29.17       1.4
P1        48    29.39       2.1
P1        48    29.37       2.2
P1        24    29.38       2.3
P1        48    30.62      19.2
P1        48    30.77      19.2
P1        48    31.13      22.1
P1        48    31.06      23.1
P1        48    30.65      23.2
P1        48    30.61      23.4

The lowest of them:
P1; a 6.358, b 11.635, c 18.977, α 87.3, β 83.0, γ 82.2
Cu 0.721 0.189 0.905
Cu 0.220 0.358 0.906
Cu 0.717 0.521 0.909
Cu 0.220 0.690 0.908
Cu 0.715 0.852 0.909
Cu 0.212 0.017 0.910
B 0.585 0.144 0.160
B 0.427 0.613 0.605
B 0.861 0.472 0.349
B 0.096 0.645 0.164
B 0.105 0.180 0.555
B 0.347 0.972 0.336
Pb 0.910 0.844 0.608
Pb 0.548 0.277 0.634
Br 0.498 0.326 0.983
Br 0.997 0.490 0.986
Br 0.997 0.161 0.984
Br 0.226 0.517 0.666
Br 0.770 0.865 0.485
Br 0.938 0.385 0.829
Br 0.440 0.549 0.832
Br 0.478 0.744 0.665
Br 0.241 0.017 0.543
Br 0.289 0.677 0.520
Br 0.976 0.608 0.367
Br 0.560 0.474 0.353
Br 0.441 0.221 0.826
Br 0.287 0.160 0.155
Br 0.721 0.277 0.169
Br 0.272 0.500 0.160
Br 0.498 0.820 0.332
Br 0.994 0.826 0.986
Br 0.495 0.993 0.986
Br 0.498 0.659 0.987
Br 0.617 0.037 0.673
Br 0.299 0.294 0.508
Br 0.433 0.878 0.833
Br 0.940 0.048 0.830
Br 0.045 0.220 0.659
Br 0.707 0.514 0.575
Br 0.835 0.205 0.507
Br 0.492 0.101 0.349
Br 0.053 0.997 0.326
Br 0.939 0.717 0.830
Br 0.796 0.651 0.165
Br 0.222 0.784 0.165
Br 0.748 0.995 0.156
Br 0.044 0.333 0.326
Cu has 4 Br at 2.40–2.45 Å; B has 3 or 4 Br at 1.89–2.04 Å; Pb has 2 or 7 Br at 2.59–3.33 Å (uncounted ones from 3.18).
